# Thermal conductivity of the lattice: RbMgAuBr4, polymorph S8

The nominal charges in RbMgAuBr4 are Rb +1, Mg +2, Au +1 and Br -1.

Thermal conductivity of the lattice of polymorph S8, from three-phonon and isotope scattering in the learned potential (phono3py, relaxation times, with the terms between branches)
| T (K) | Mean over directions (W/(m K)) | Share from coherence between branches |
| --- | --- | --- |
| 100 | 0.608 | 22% |
| 200 | 0.412 | 42% |
| 300 | 0.348 | 54% |
| 600 | 0.287 | 72% |
| 900 | 0.266 | 80% |

At 300 K, in W/(m K)
| Mean | Error bar | Along a | Along b | Along c | Mean with 30 nm grains |
| --- | --- | --- | --- | --- | --- |
| 0.35 | ±0.03 | 0.359 | 0.343 | 0.336 | 0.325 |

Sources of the error bar of S8, added in quadrature
| Source | Arithmetic | Change (W/(m K)) |
| --- | --- | --- |
| Mesh, carried on to an endless one | (0.348 − 0.335)/(∛(240/72) − 1) | 0.026 |
| Range of the constants | 0.332 − 0.335 | −0.003 |

Diffusivity κ/C and effusivity √(κC) of S8, from the mean conductivity and the harmonic heat capacity
| T (K) | κ (W/(m K)) | C (MJ/(m³ K)) | Diffusivity (mm²/s) | Effusivity (W √s/(m² K)) |
| --- | --- | --- | --- | --- |
| 100 | 0.608 | 1.11 | 0.548 | 820 |
| 300 | 0.348 | 1.36 | 0.256 | 690 |
| 600 | 0.287 | 1.40 | 0.205 | 630 |

The modes of S8 at 300 K, with medians weighted by the heat carried as particles
| Median frequency (THz) | Speed (km/s) | Lifetime (ps) | Mean free path (nm) |
| --- | --- | --- | --- |
| 0.8 | 0.82 | 3.8 | 2.6 |

Anharmonicity of S8
| T (K) | Width ÷ frequency, capped at 100%, mean by heat capacity | Heat capacity in overdamped modes | Anharmonic share of the rms force |
| --- | --- | --- | --- |
| 100 | 2.0% | 0.0% | 22% |
| 300 | 6.1% | 0.0% | 33% |
| 600 | 12.1% | 0.0% | 44% |

Limits and warnings
The bar is the mean's alone, and covers the mesh and the range of the third-order constants, but those constants weren't tested against DFT for S8. It doesn't cover the harmonic supercell's size, four-phonon scattering, the shift of frequencies with temperature or defects, which may matter more.
A screw axis or glide plane pairs bands on the zone's faces. Where the mesh has points there, their heat can be counted as coherence, so that share may be too high and the particle part too low. The total is hardly affected, but the figures for grains and free paths rest on the particle part.
In S8 44% of the rms force at 600 K isn't harmonic, so its values at that temperature and above are rough.
No separate long-range electric term is added to the phonons, so the splitting of longitudinal from transverse optical modes is missing at Γ and rough near it.
The values are for a perfect crystal, and assume that the phase survives at each temperature.

Wall time and hardware
The test of anharmonicity, the third-order constants and phono3py's three runs, in the learned potential, for S8 (28 atoms in the cell): 468 s on one H100 and 20 CPU cores, both shared with up to five other calculations.


The mesh misses the longest sound waves, which its part of the bar doesn't cover. In other structures that left the conductivity
  too low as a rule, most of all when cold. The Lorentzian lines also overstate the terms between branches, by up to 2% of the
  mean at 300 K in a rough test with damped oscillators, and by more when hot.



Further known sources of error: the mesh of k-points or wave vectors.